# Phonons of Ru in DFT: Ru5W3O20

Calculated with VASP (r²SCAN+rVV10) and phonopy.

## The displacements

| Run | Atom | Displacement (Å) | Energy above the undisplaced cell (meV) | Restoring force over displacement (eV/Å²) | Electronic steps |
| --- | --- | --- | --- | --- | --- |
| 1 | Ru 1 | −0.0107 0.0000 −0.0169 | 3.06 | 15.271 | 15 |
| 2 | Ru 1 | 0.0107 0.0000 0.0169 | 3.06 | 15.289 | 15 |

## The run that the report quotes

```
DAV:   9    -0.119319189723E+04    0.51510E-03   -0.53516E-03 34296   0.359E-01    0.987E-02
DAV:  10    -0.119319195163E+04   -0.54397E-04   -0.16688E-03 34768   0.180E-01    0.628E-02
DAV:  11    -0.119319192132E+04    0.30314E-04   -0.50051E-04 33424   0.107E-01    0.230E-02
DAV:  12    -0.119319194661E+04   -0.25289E-04   -0.18271E-04 41320   0.393E-02    0.158E-02
DAV:  13    -0.119319195208E+04   -0.54754E-05   -0.48763E-05 29960   0.266E-02    0.979E-03
DAV:  14    -0.119319195561E+04   -0.35288E-05   -0.15824E-05 17504   0.148E-02    0.471E-03
DAV:  15    -0.119319195573E+04   -0.11698E-06   -0.62998E-06 15688   0.106E-02
   1 F= -.11931920E+04 E0= -.11930919E+04  d E =-.200140E+00
```

```
  FREE ENERGIE OF THE ION-ELECTRON SYSTEM (eV)
  ---------------------------------------------------
  free  energy   TOTEN  =     -1193.19195573 eV

  energy  without entropy=    -1192.99181615  energy(sigma->0) =    -1193.09188594
 POSITION                                       TOTAL-FORCE (eV/Angst)
 -----------------------------------------------------------------------------------
    -13.45794     -3.11045     -7.44169        -0.171987      0.020078     -0.253040
    -10.77490     -3.11045     -7.45860         0.017175      0.013041     -0.000777
    -16.16235      1.55522     -7.45860         0.015965      0.023198      0.007984
    -13.46863      1.55522     -7.45860         0.001376      0.020083     -0.004940
    -10.77490      1.55522     -7.45860         0.016118      0.017265      0.007785
     -8.08118      1.55522     -7.45860         0.015826      0.026169     -0.000437
    -14.81549     -0.77761     -7.45860         0.005140      0.008251     -0.001756
    -12.12176     -0.77761     -7.45860         0.004584      0.032206     -0.001944
     -9.42804     -0.77761     -7.45860         0.005465      0.021529     -0.004477
     -6.73431     -0.77761     -7.45860         0.004021      0.021043     -0.000970
    -12.12176      3.88806     -7.45860         0.004263      0.019752     -0.001241
    -17.50921     -0.77761     -7.45860         0.004613      0.019187     -0.004377
     -5.38745      1.55522     -3.19654         0.001230      0.020186      0.016114
    -10.77490     -3.11045     -3.19654        -0.000043      0.019656     -0.000216
     -8.08117     -3.11045     -3.19654         0.000940      0.020027      0.016033
    -13.46863      1.55522     -3.19654        -0.001576      0.017278      0.001680
    -10.77490      1.55522     -3.19654        -0.001429      0.020155      0.007563
     -8.08118      1.55522     -3.19654        -0.000991      0.022689      0.001507
    -14.81549     -0.77761     -3.19654        -0.001459      0.022204     -0.002261
    -12.12176     -0.77761     -3.19654         0.002352      0.018645      0.000661
     -9.42804     -0.77761     -3.19654         0.003356      0.021493      0.000668
     -6.73431     -0.77761     -3.19654        -0.001766      0.018387     -0.003084
     -4.04059     -0.77761     -3.19654        -0.001217      0.020278      0.003277
     -9.42804      3.88806     -3.19654        -0.001317      0.020695      0.003000
    -12.12176     -3.88806     -5.32757         0.045444     -0.043801      0.047040
    -17.50921      0.77761     -5.32757         0.004041     -0.022504      0.000937
    -14.81549      0.77761     -5.32757         0.001206     -0.018249      0.001054
    -12.12176      0.77761     -5.32757        -0.000582     -0.016236     -0.001677
     -9.42804      0.77761     -5.32757        -0.000164     -0.023203     -0.002521
     -6.73431      0.77761     -5.32757        -0.011435     -0.029445      0.010641
    -13.46862     -1.55522     -5.32757         0.003708      0.012035      0.029425
    -10.77490     -1.55522     -5.32757         0.008840     -0.014163      0.015026
     -8.08117     -1.55522     -5.32757        -0.002520     -0.019668     -0.001522
    -13.46863      3.11045     -5.32757        -0.002302     -0.028707      0.010463
    -10.77490      3.11045     -5.32757         0.002594     -0.020674      0.001204
    -16.16235     -1.55522     -5.32757        -0.006963     -0.017238      0.005441
     -4.04059      0.77761     -1.06551         0.003302     -0.018264      0.000193
     -9.42804     -3.88806     -1.06551         0.042151      0.000813      0.040138
    -14.81549      0.77761     -1.06551        -0.011593     -0.011587      0.008673
    -12.12176      0.77761     -1.06551        -0.000280     -0.017280     -0.002383
     -9.42804      0.77761     -1.06551        -0.000840     -0.023901     -0.001809
     -6.73431      0.77761     -1.06551         0.001879     -0.022042      0.000476
    -13.46862     -1.55522     -1.06551        -0.002897     -0.020553     -0.001961
    -10.77490     -1.55522     -1.06551         0.008335     -0.025811      0.014341
     -8.08117     -1.55522     -1.06551         0.003849     -0.050538      0.024639
     -5.38745     -1.55522     -1.06551        -0.006815     -0.022685      0.004822
    -10.77490      3.11045     -1.06551         0.002623     -0.019086      0.000761
     -8.08118      3.11045     -1.06551        -0.002222     -0.010708      0.009844
 -----------------------------------------------------------------------------------
    total drift:                               -0.000100     -0.000013      0.000104
```

## Frequencies at the wave vectors that the supercell holds, in THz

(0.500, 0.000, 0.000): 4.02 5.13 5.36 6.33 6.59 6.80

(0.000, 0.000, 0.500): 4.14 4.14 4.14 4.14 6.48 6.48

(0.167, 0.167, −0.167): 4.15 4.91 6.55 6.59 7.14 7.65

(−0.167, 0.333, −0.333): 4.28 5.53 5.65 6.71 7.35 7.90

(0.500, 0.500, 0.500): 4.84 4.84 5.43 5.43 7.67 7.67

(0.333, 0.333, 0.167): 5.53 5.53 6.41 6.41 6.63 7.86

(−0.333, −0.333, 0.333): 5.56 5.56 6.97 7.07 7.07 7.82
